# Local structure and the atoms' vibrations: K2CrPdO5, polymorph S10

The nominal charges in K2CrPdO5 are K +1, Cr +6, Pd +2 and O -2.

Local structure and the atoms' vibrations of polymorph S10: near contacts, from the learned potential's harmonic phonons
| Pair | Contacts in the primitive cell | Mean length (Å) | Static variance (Å²) | Thermal σ² at 20 K (Å²) | At 300 K | Range of lengths (Å) | Range of σ² at 300 K |
| --- | --- | --- | --- | --- | --- | --- | --- |
| K–O | 60 | 2.907 | 0.0417 | 0.0129 | 0.0963 | 2.576 to 3.321 | 0.0113 to 1.4106 |
| Cr–O | 16 | 1.653 | 0.0004 | 0.0016 | 0.0017 | 1.631 to 1.700 | 0.0016 to 0.0020 |
| Pd–O | 16 | 2.023 | 0.0003 | 0.0025 | 0.0033 | 1.990 to 2.049 | 0.0030 to 0.0038 |
| K–Pd | 18 | 3.574 | 0.0612 | 0.0076 | 0.0580 | 3.203 to 3.985 | 0.0190 to 0.2187 |

The atoms' vibrations in S10, where β is the reduced partition function ratio for a nominal isotope one unit heavier than the element's mean mass
| Element | Kinetic energy at 300 K (meV) | Mean force constant (N/m) | 1000 ln β per mass unit at 300 K | At 600 K |
| --- | --- | --- | --- | --- |
| O | 54.81 | 242 | 36.47 | 10.31 |
| K | 39.93 | 36 | 1.12 | 0.28 |
| Cr | 57.17 | 945 | 13.42 | 3.92 |
| Pd | 42.90 | 368 | 1.48 | 0.39 |

Limits and warnings
The motion is harmonic, so the peaks are symmetric. These values have no error bar of their own. In a shaken cell the potential's harmonic forces are 1.00 times r²SCAN+rVV10's, and σ² goes as the inverse square root of that ratio when cold and as its inverse when hot.
With the force constants interpolated between the supercell's own wave vectors, S10 has imaginary modes down to 0.60i THz, which are left out of any sum that meets them. At q = (1/2, 0, 0) in the conventional cell's reciprocal axes, interpolation gives 0.60i THz, and a supercell that holds that wave vector gives 0.60i THz. So the structure may distort when cold, and values that hang on the lowest modes are unsure.
In S10 46% of the rms force at 300 K isn't harmonic, so its values at that temperature and above are rough.
No separate long-range electric term is added to the phonons, so the splitting of longitudinal from transverse optical modes is missing at Γ and rough near it.
The K–O shell has no clear end, as the next distance after 3.321 Å is 3.636 Å.

Wall time and hardware
The phonons, the pair distributions and the neutron spectra together, in the learned potential, for S10 (36 atoms in the cell): 48 s on one H100 and 20 CPU cores, both shared with up to five other calculations.
